# A pull to the peak of the stress for SiNi: In2Ni3Si3

Its self-consistent runs, the preliminary ones and those for corrections included. Energies and band edges depend on the program, functional, cutoff and k-points. This build of our DFT code has its own zero of energy, so its totals and levels can't be compared with an earlier build's, and its gaps can differ too
| Program | Functional | Cutoff (eV) | Cell | Å³/atom | k-points | Energy (eV) | Pressure (GPa) | Largest force (eV/Å) |
| --- | --- | --- | --- | --- | --- | --- | --- | --- |
| Our DFT code | r2scan+rvv10 | 500 | Ni4Si4 | 11.815 | 81 | −53.79839 | 0.010 | 0.0033 |
| Our DFT code | r2scan+rvv10 | 500 | Ni4Si4 | 11.815 | 168 | −53.79015 | 0.018 | 0.0036 |
| Our DFT code | r2scan+rvv10 | 500 | Ni4Si4 | 11.866 | 140 | −53.78716 | −0.851 | 0.0003 |
| Our DFT code | r2scan+rvv10 | 500 | Ni4Si4 | 11.998 | 140 | −53.77453 | −2.875 | 0.0018 |
| Our DFT code | r2scan+rvv10 | 500 | Ni4Si4 | 11.971 | 140 | −53.78292 | −2.285 | 0.0021 |
| Our DFT code | r2scan+rvv10 | 500 | Ni4Si4 | 11.849 | 140 | −53.78942 | −0.461 | 0.0006 |
| Our DFT code | r2scan+rvv10 | 500 | Ni4Si4 | 11.847 | 140 | −53.78944 | −0.415 | 0.0008 |
| Our DFT code | r2scan+rvv10 | 500 | Ni4Si4 | 11.929 | 140 | −53.73326 | −1.722 | 0.0003 |
| Our DFT code | r2scan+rvv10 | 500 | Ni4Si4 | 11.923 | 140 | −53.73429 | −1.647 | 0.0019 |
| Our DFT code | r2scan+rvv10 | 500 | Ni4Si4 | 11.931 | 140 | −53.73437 | −1.761 | 0.0003 |
| Our DFT code | r2scan+rvv10 | 500 | Ni4Si4 | 12.012 | 140 | −53.59468 | −3.521 | 0.0022 |
| Our DFT code | r2scan+rvv10 | 500 | Ni4Si4 | 11.919 | 140 | −53.60954 | −2.561 | 0.0057 |
| Our DFT code | r2scan+rvv10 | 500 | Ni4Si4 | 11.848 | 140 | −53.61070 | −1.734 | 0.0032 |
| Our DFT code | r2scan+rvv10 | 500 | Ni4Si4 | 11.868 | 140 | −53.61126 | −1.958 | 0.0006 |
| Our DFT code | r2scan+rvv10 | 500 | Ni4Si4 | 11.733 | 140 | −53.42309 | −2.155 | 0.0025 |
| Our DFT code | r2scan+rvv10 | 500 | Ni4Si4 | 11.908 | 140 | −53.44466 | −3.630 | 0.0024 |
| Our DFT code | r2scan+rvv10 | 500 | Ni4Si4 | 11.855 | 140 | −53.45178 | −3.208 | 0.0020 |
| Our DFT code | r2scan+rvv10 | 500 | Ni4Si4 | 11.843 | 140 | −53.45199 | −3.075 | 0.0037 |
| Our DFT code | r2scan+rvv10 | 500 | Ni4Si4 | 11.779 | 140 | −53.20317 | −3.500 | 0.0031 |
| Our DFT code | r2scan+rvv10 | 500 | Ni4Si4 | 11.909 | 140 | −53.21322 | −4.886 | 0.0040 |
| Our DFT code | r2scan+rvv10 | 500 | Ni4Si4 | 11.886 | 140 | −53.21397 | −4.651 | 0.0065 |
| Our DFT code | r2scan+rvv10 | 500 | Ni4Si4 | 11.903 | 140 | −52.88197 | −5.459 | 0.0025 |
| Our DFT code | r2scan+rvv10 | 500 | Ni4Si4 | 11.978 | 140 | −52.88549 | −6.290 | 0.0030 |
| Our DFT code | r2scan+rvv10 | 500 | Ni4Si4 | 11.969 | 140 | −52.88555 | −6.185 | 0.0053 |
| Our DFT code | r2scan+rvv10 | 500 | Ni4Si4 | 12.033 | 140 | −52.49056 | −7.003 | 0.0077 |
| Our DFT code | r2scan+rvv10 | 500 | Ni4Si4 | 12.046 | 140 | −52.49072 | −7.151 | 0.0090 |
| Our DFT code | r2scan+rvv10 | 500 | Ni4Si4 | 12.104 | 140 | −52.07825 | −7.241 | 0.0021 |
| Our DFT code | r2scan+rvv10 | 500 | Ni4Si4 | 12.076 | 140 | −52.07854 | −6.865 | 0.0094 |
| Our DFT code | r2scan+rvv10 | 500 | Ni4Si4 | 12.009 | 140 | −52.69343 | −6.756 | 0.0078 |
| Our DFT code | r2scan+rvv10 | 500 | Ni4Si4 | 12.063 | 140 | −52.28088 | −7.127 | 0.0079 |
| Our DFT code | r2scan+rvv10 | 500 | Ni4Si4 | 12.070 | 140 | −52.17775 | −7.039 | 0.0066 |
| Our DFT code | r2scan+rvv10 (spin) | 500 | Ni4Si4 | 12.063 | 140 | −52.28088 | −7.127 | 0.0079 |
